# A shear to the peak of the stress for S1: Y2V4Cu3O16

Its self-consistent runs, the preliminary ones and those for corrections included. Energies and band edges depend on the cutoff and k-points, and different programs and functionals share no zero. A gap that is reported also takes in k-points off these meshes
| Program | Functional | Cutoff (eV) | Cell | Å³/atom | k-points | Energy (eV) | Band edges on its mesh (eV) | Pressure (GPa) | Largest force (eV/Å) |
| --- | --- | --- | --- | --- | --- | --- | --- | --- | --- |
| Our DFT code | r2scan+rvv10 (spin) | 500 | Y2Cu3V4O16 | 11.572 | 22 | −48384.65060 | 8.4233 9.1850 | −0.044 | 0.0449 |
| Our DFT code | r2scan+rvv10 (spin) | 500 | Y2Cu3V4O16 | 11.592 | 42 | −48384.65566 | 8.3838 9.1748 | −0.005 | 0.0059 |
| Our DFT code | r2scan+rvv10 (spin) | 500 | Y2Cu3V4O16 | 11.592 | 100 | −48384.65568 | 8.3836 9.1747 | −0.005 | 0.0059 |
| Our DFT code | r2scan+rvv10 (spin) | 500 | Y2Cu3V4O16 | 11.592 | 82 | −48384.65569 | 8.3836 9.1782 | −0.005 | 0.0059 |
| Our DFT code | r2scan+rvv10 (spin) | 500 | Y2Cu3V4O16 | 11.592 | 64 | −48384.64928 | 8.3891 9.1822 | 0.169 | 0.0016 |
| Our DFT code | r2scan+rvv10 (spin) | 500 | Y2Cu3V4O16 | 11.708 | 64 | −48384.63652 | 8.2129 9.0394 | −1.032 | 0.0013 |
| Our DFT code | r2scan+rvv10 (spin) | 500 | Y2Cu3V4O16 | 11.708 | 64 | −48384.63026 | 8.2156 9.0194 | −1.273 | 0.0008 |
| Our DFT code | r2scan+rvv10 (spin) | 500 | Y2Cu3V4O16 | 11.708 | 64 | −48384.63536 | 8.2228 9.0228 | −1.044 | 0.0004 |
| Our DFT code | r2scan+rvv10 (spin) | 500 | Y2Cu3V4O16 | 11.592 | 64 | −48384.64422 | 8.3948 9.1780 | 0.149 | 0.0024 |
| Our DFT code | r2scan+rvv10 (spin) | 500 | Y2Cu3V4O16 | 11.592 | 64 | −48384.64487 | 8.4017 9.1734 | 0.295 | 0.0011 |
| Our DFT code | r2scan+rvv10 (spin) | 500 | Y2Cu3V4O16 | 11.610 | 64 | −48384.64964 | 8.3628 9.1588 | −0.005 | 0.0022 |
| Our DFT code | r2scan+rvv10 (spin) | 500 | Y2Cu3V4O16 | 11.609 | 64 | −48384.64964 | 8.3634 9.1595 | −0.000 | 0.0012 |
| Our DFT code | r2scan+rvv10 (spin) | 500 | Y2Cu3V4O16 | 11.662 | 64 | −48384.56714 | 8.3079 9.1039 | 0.069 | 0.0010 |
| Our DFT code | r2scan+rvv10 (spin) | 500 | Y2Cu3V4O16 | 11.671 | 64 | −48384.56745 | 8.2960 9.0919 | 0.007 | 0.0023 |
| Our DFT code | r2scan+rvv10 (spin) | 500 | Y2Cu3V4O16 | 11.754 | 64 | −48384.34916 | 8.2242 8.9918 | 0.283 | 0.0018 |
| Our DFT code | r2scan+rvv10 (spin) | 500 | Y2Cu3V4O16 | 11.794 | 64 | −48384.35415 | 8.1704 8.9433 | 0.115 | 0.0021 |
| Our DFT code | r2scan+rvv10 (spin) | 500 | Y2Cu3V4O16 | 11.820 | 64 | −48384.35579 | 8.1329 8.9134 | −0.011 | 0.0012 |
| Our DFT code | r2scan+rvv10 (spin) | 500 | Y2Cu3V4O16 | 11.967 | 64 | −48384.12461 | 7.9799 8.7484 | 0.430 | 0.0025 |
| Our DFT code | r2scan+rvv10 (spin) | 500 | Y2Cu3V4O16 | 12.053 | 64 | −48384.13911 | 7.8585 8.6526 | 0.111 | 0.0024 |
| Our DFT code | r2scan+rvv10 (spin) | 500 | Y2Cu3V4O16 | 12.078 | 64 | −48384.14093 | 7.8225 8.6252 | 0.001 | 0.0016 |
| Our DFT code | r2scan+rvv10 (spin) | 500 | Y2Cu3V4O16 | 11.746 | 64 | −48384.47046 | 8.2114 9.0013 | −0.098 | 0.0018 |
| Our DFT code | r2scan+rvv10 (spin) | 500 | Y2Cu3V4O16 | 11.733 | 64 | −48384.47051 | 8.2297 9.0178 | −0.013 | 0.0019 |
| Our DFT code | r2scan+rvv10 (spin) | 500 | Y2Cu3V4O16 | 11.730 | 64 | −48384.47044 | 8.2332 9.0208 | 0.003 | 0.0020 |
| Our DFT code | r2scan+rvv10 (spin) | 500 | Y2Cu3V4O16 | 11.949 | 64 | −48384.24294 | 7.9769 8.7645 | −0.019 | 0.0019 |
| Our DFT code | r2scan+rvv10 (spin) | 500 | Y2Cu3V4O16 | 11.945 | 64 | −48384.24279 | 7.9827 8.7700 | −0.005 | 0.0019 |
| Our DFT code | r2scan+rvv10 (spin) | 500 | Y2Cu3V4O16 | 11.775 | 64 | −48384.41425 | 8.1824 8.9667 | −0.034 | 0.0013 |
| Our DFT code | r2scan+rvv10 (spin) | 500 | Y2Cu3V4O16 | 11.771 | 64 | −48384.41420 | 8.1881 8.9721 | −0.006 | 0.0019 |
| Our DFT code | r2scan+rvv10 (spin) | 500 | Y2Cu3V4O16 | 11.883 | 64 | −48384.29820 | 8.0571 8.8403 | −0.024 | 0.0012 |
| Our DFT code | r2scan+rvv10 (spin) | 500 | Y2Cu3V4O16 | 11.879 | 64 | −48384.29808 | 8.0628 8.8456 | −0.003 | 0.0019 |
